# A search under pressure: KRb4Mg9Au4H27

DFT here is VASP in r²SCAN+rVV10.

S4 at 5 GPa, as DFT relaxed it:
P1; a 8.222, b 8.563, c 9.028, α 117.5, β 98.5, γ 93.5
K 0.941 0.105 0.580
Rb 0.495 0.455 0.284
Rb 0.798 0.663 0.691
Rb 0.721 0.303 0.922
Rb 0.638 0.874 0.104
Mg 0.152 0.465 0.975
Mg 0.143 0.125 0.973
Mg 0.151 0.795 0.978
Mg 0.329 0.192 0.740
Mg 0.339 0.861 0.746
Mg 0.331 0.523 0.735
Mg 0.236 0.818 0.363
Mg 0.127 0.509 0.388
Mg 0.203 0.155 0.346
H 0.317 0.307 0.978
H 0.191 0.569 0.215
H 0.011 0.265 0.923
H 0.317 0.976 0.985
H 0.435 0.131 0.312
H 0.997 0.940 0.957
H 0.317 0.641 0.980
H 0.735 0.953 0.670
H 0.994 0.605 0.946
H 0.474 0.050 0.768
H 0.715 0.198 0.148
H 0.169 0.010 0.740
H 0.488 0.710 0.766
H 0.743 0.325 0.640
H 0.168 0.682 0.735
H 0.476 0.378 0.761
H 0.708 0.611 0.165
H 0.172 0.352 0.738
H 0.984 0.428 0.506
H 0.461 0.809 0.315
H 0.296 0.714 0.506
H 0.184 0.271 0.210
H 0.966 0.097 0.305
H 0.278 0.408 0.497
H 0.197 0.904 0.210
H 0.033 0.770 0.475
H 0.234 0.063 0.506
Au 0.583 0.228 0.485
Au 0.592 0.887 0.499
Au 0.871 0.681 0.317
Au 0.856 0.295 0.323
Rb has 7 to 9 H at 2.42–3.03 Å; K has 8 H at 2.46–2.77 Å; Mg has 6 H at 1.82–2.23 Å; Au has 2 or 3 H at 1.62–1.92 Å.

VASP's OSZICAR for S4 at 5 GPa, and the stress from its OUTCAR, to which the script adds a correction for the finite basis (the Pulay stress):
       N       E                     dE             d eps       ncg     rms          rms(c)
DAV:   1     0.215281277824E+04    0.21528E+04   -0.78538E+04  4232   0.136E+03
DAV:   2     0.378471392494E+02   -0.21150E+04   -0.18798E+04  4544   0.455E+02
DAV:   3    -0.431685862835E+03   -0.46953E+03   -0.44970E+03  6920   0.297E+02
DAV:   4    -0.481031558604E+03   -0.49346E+02   -0.48920E+02  6904   0.133E+02
DAV:   5    -0.485687000343E+03   -0.46554E+01   -0.46503E+01  6856   0.332E+01
DAV:   6    -0.486805220378E+03   -0.11182E+01   -0.11175E+01  7296   0.107E+01    0.165E+02
DAV:   7    -0.419313635608E+03    0.67492E+02   -0.17765E+01  6288   0.339E+01    0.842E+01
DAV:   8    -0.415038603841E+03    0.42750E+01   -0.42769E+00  7584   0.126E+01    0.330E+01
DAV:   9    -0.413073309737E+03    0.19653E+01   -0.15474E+00  7440   0.832E+00    0.236E+01
DAV:  10    -0.408742105860E+03    0.43312E+01   -0.53279E+00  7352   0.224E+01    0.152E+01
DAV:  11    -0.407899511216E+03    0.84259E+00   -0.48079E+00  7096   0.106E+01    0.146E+01
DAV:  12    -0.407337664460E+03    0.56185E+00   -0.13346E+00  6872   0.135E+01    0.369E+00
DAV:  13    -0.407263779858E+03    0.73885E-01   -0.44718E-01  6792   0.491E+00    0.181E+00
DAV:  14    -0.407286280621E+03   -0.22501E-01   -0.14308E-01  7016   0.167E+00    0.246E+00
DAV:  15    -0.407273508371E+03    0.12772E-01   -0.16008E-02  7376   0.132E+00    0.229E+00
DAV:  16    -0.407270874984E+03    0.26334E-02   -0.20171E-02  7160   0.121E+00    0.195E+00
DAV:  17    -0.407273099867E+03   -0.22249E-02   -0.23598E-02  7152   0.107E+00    0.106E+00
DAV:  18    -0.407271513696E+03    0.15862E-02   -0.61240E-03  7288   0.709E-01    0.485E-01
DAV:  19    -0.407270787992E+03    0.72570E-03   -0.32190E-03  7488   0.428E-01    0.469E-01
DAV:  20    -0.407271059643E+03   -0.27165E-03   -0.58393E-04  7344   0.179E-01    0.488E-01
DAV:  21    -0.407271109263E+03   -0.49620E-04   -0.39225E-04  7216   0.191E-01    0.167E-01
DAV:  22    -0.407271157492E+03   -0.48229E-04   -0.40937E-04  7320   0.145E-01    0.555E-01
DAV:  23    -0.407271159866E+03   -0.23739E-05   -0.67236E-05  4648   0.420E-02
   1 F= -.40727116E+03 E0= -.40727116E+03  d E =-.364010E-46
  in kB      48.46246    48.50011    48.63251    -0.06823    -0.09969     0.21799
  external pressure =       48.53 kB  Pullay stress =        0.00 kB

P1 at 5 GPa, as DFT relaxed it:
P1; a 7.404, b 9.110, c 9.427, α 67.2, β 73.3, γ 68.2
K 0.584 0.332 0.191
Rb 0.104 0.168 0.334
Rb 0.889 0.057 0.725
Rb 0.406 0.673 0.339
Rb 0.119 0.623 0.079
Mg 0.392 0.935 0.936
Mg 0.406 0.841 0.668
Mg 0.801 0.781 0.397
Mg 0.730 0.658 0.927
Mg 0.179 0.624 0.700
Mg 0.412 0.236 0.956
Mg 0.370 0.291 0.608
Mg 0.630 0.495 0.689
Mg 0.984 0.333 0.905
H 0.318 0.329 0.106
H 0.076 0.838 0.239
H 0.501 0.017 0.250
H 0.430 0.142 0.798
H 0.591 0.842 0.775
H 0.710 0.876 0.957
H 0.637 0.256 0.483
H 0.875 0.948 0.462
H 0.837 0.409 0.494
H 0.212 0.841 0.569
H 0.084 0.283 0.702
H 0.584 0.710 0.542
H 0.473 0.686 0.046
H 0.628 0.295 0.830
H 0.759 0.721 0.241
H 0.959 0.714 0.822
H 0.755 0.502 0.838
H 0.223 0.919 0.835
H 0.197 0.411 0.850
H 0.187 0.123 0.029
H 0.383 0.621 0.798
H 0.415 0.481 0.613
H 0.392 0.086 0.529
H 0.025 0.638 0.544
H 0.877 0.448 0.069
H 0.828 0.168 0.999
H 0.249 0.412 0.402
Au 0.632 0.929 0.117
Au 0.641 0.048 0.495
Au 0.986 0.014 0.109
Au 0.013 0.460 0.526
Rb has 7 or 8 H at 2.48–2.98 Å; K has 5 H at 2.35–2.75 Å; Mg has 5 or 6 H at 1.77–2.25 Å; Au has 3 or 4 H at 1.63–1.91 Å.

VASP's OSZICAR for P1 at 5 GPa, and the stress from its OUTCAR, to which the script adds a correction for the finite basis (the Pulay stress):
       N       E                     dE             d eps       ncg     rms          rms(c)
DAV:   1    -0.406813019545E+03   -0.40681E+03   -0.67058E+00  7720   0.187E+01    0.534E+01
DAV:   2    -0.406820088327E+03   -0.70688E-02   -0.10427E+00  9920   0.560E+00    0.514E+01
DAV:   3    -0.406874138665E+03   -0.54050E-01   -0.96838E-01  9856   0.491E+00    0.983E+01
DAV:   4    -0.406747367766E+03    0.12677E+00   -0.12759E+00  8944   0.457E+00    0.858E+00
DAV:   5    -0.406777873351E+03   -0.30506E-01   -0.29779E-01 10240   0.157E+00    0.110E+01
DAV:   6    -0.406781091181E+03   -0.32178E-02   -0.45344E-02  9224   0.899E-01    0.119E+01
DAV:   7    -0.406779550294E+03    0.15409E-02   -0.62340E-03  9440   0.323E-01    0.782E+00
DAV:   8    -0.406778744077E+03    0.80622E-03   -0.30854E-03  9936   0.166E-01    0.215E+00
DAV:   9    -0.406778968415E+03   -0.22434E-03   -0.19984E-03  9576   0.121E-01    0.156E+00
DAV:  10    -0.406779160681E+03   -0.19227E-03   -0.75248E-04  9704   0.131E-01    0.380E+00
DAV:  11    -0.406778830908E+03    0.32977E-03   -0.53912E-04  8152   0.946E-02    0.183E+00
DAV:  12    -0.406778848929E+03   -0.18021E-04   -0.19090E-03  9200   0.759E-02    0.178E+00
DAV:  13    -0.406778807551E+03    0.41377E-04   -0.20912E-04  6008   0.485E-02    0.105E+00
DAV:  14    -0.406778800564E+03    0.69876E-05   -0.16379E-04  6440   0.353E-02    0.127E-01
DAV:  15    -0.406778800703E+03   -0.13959E-06   -0.26755E-05  3984   0.279E-02
   1 F= -.40677880E+03 E0= -.40677880E+03  d E =-.220689E-12
  in kB      47.13731    47.15925    47.39287    -0.07001    -0.06534     0.05473
  external pressure =       47.23 kB  Pullay stress =        0.00 kB

P2 at 5 GPa, as DFT relaxed it:
P1; a 7.407, b 9.056, c 9.416, α 67.6, β 73.8, γ 68.1
K 0.898 0.057 0.733
Rb 0.110 0.164 0.338
Rb 0.392 0.687 0.338
Rb 0.124 0.623 0.079
Rb 0.594 0.332 0.203
Mg 0.391 0.934 0.937
Mg 0.406 0.842 0.669
Mg 0.796 0.782 0.396
Mg 0.735 0.662 0.925
Mg 0.180 0.627 0.700
Mg 0.419 0.234 0.956
Mg 0.371 0.291 0.614
Mg 0.632 0.494 0.684
Mg 0.989 0.336 0.901
H 0.319 0.327 0.105
H 0.062 0.844 0.241
H 0.509 0.008 0.254
H 0.415 0.142 0.805
H 0.589 0.845 0.776
H 0.713 0.887 0.949
H 0.650 0.239 0.515
H 0.883 0.934 0.480
H 0.842 0.408 0.488
H 0.209 0.846 0.572
H 0.083 0.281 0.701
H 0.581 0.711 0.539
H 0.477 0.689 0.044
H 0.629 0.291 0.817
H 0.759 0.717 0.237
H 0.961 0.720 0.820
H 0.753 0.503 0.837
H 0.220 0.919 0.836
H 0.203 0.411 0.845
H 0.187 0.117 0.037
H 0.387 0.621 0.796
H 0.414 0.488 0.607
H 0.402 0.083 0.532
H 0.026 0.637 0.545
H 0.890 0.455 0.060
H 0.834 0.171 0.986
H 0.253 0.410 0.408
Au 0.638 0.928 0.114
Au 0.651 0.039 0.511
Au 0.985 0.018 0.103
Au 0.013 0.459 0.527
Rb has 6 to 8 H at 2.48–2.96 Å; K has 8 H at 2.45–2.87 Å; Mg has 4 to 6 H at 1.76–2.22 Å; Au has 3 or 4 H at 1.63–1.87 Å.

VASP's OSZICAR for P2 at 5 GPa, and the stress from its OUTCAR, to which the script adds a correction for the finite basis (the Pulay stress):
       N       E                     dE             d eps       ncg     rms          rms(c)
DAV:   1     0.214082613014E+04    0.21408E+04   -0.78539E+04  5704   0.138E+03
DAV:   2     0.219986738339E+02   -0.21188E+04   -0.18864E+04  6176   0.459E+02
DAV:   3    -0.436420593506E+03   -0.45842E+03   -0.44060E+03  9408   0.302E+02
DAV:   4    -0.484662825641E+03   -0.48242E+02   -0.47788E+02  9384   0.130E+02
DAV:   5    -0.489399532057E+03   -0.47367E+01   -0.47307E+01  9352   0.331E+01
DAV:   6    -0.490510362958E+03   -0.11108E+01   -0.11101E+01  9968   0.109E+01    0.158E+02
DAV:   7    -0.421111848253E+03    0.69399E+02   -0.17814E+01  8936   0.356E+01    0.803E+01
DAV:   8    -0.415041866906E+03    0.60700E+01   -0.52917E+00 10176   0.165E+01    0.354E+01
DAV:   9    -0.411927891838E+03    0.31140E+01   -0.34792E+00 10064   0.130E+01    0.231E+01
DAV:  10    -0.408181446634E+03    0.37464E+01   -0.40480E+00  9880   0.219E+01    0.170E+01
DAV:  11    -0.407044414879E+03    0.11370E+01   -0.52341E+00  9328   0.102E+01    0.132E+01
DAV:  12    -0.406648550640E+03    0.39586E+00   -0.14476E+00  9216   0.113E+01    0.261E+00
DAV:  13    -0.406674385406E+03   -0.25835E-01   -0.17888E-01  8800   0.305E+00    0.273E+00
DAV:  14    -0.406665261821E+03    0.91236E-02   -0.35787E-02 10104   0.146E+00    0.314E+00
DAV:  15    -0.406656823076E+03    0.84387E-02   -0.40089E-02  9816   0.219E+00    0.198E+00
DAV:  16    -0.406665327096E+03   -0.85040E-02   -0.32333E-02  9944   0.103E+00    0.106E+00
DAV:  17    -0.406662603705E+03    0.27234E-02   -0.12441E-02  9808   0.139E+00    0.693E-01
DAV:  18    -0.406663557201E+03   -0.95350E-03   -0.75730E-03  8744   0.535E-01    0.524E-01
DAV:  19    -0.406663640462E+03   -0.83261E-04   -0.17140E-03  9744   0.215E-01    0.745E-01
DAV:  20    -0.406663565705E+03    0.74757E-04   -0.14753E-04  8776   0.905E-02    0.694E-01
DAV:  21    -0.406663574519E+03   -0.88141E-05   -0.22775E-04  9688   0.137E-01    0.432E-01
DAV:  22    -0.406663560184E+03    0.14335E-04   -0.37788E-04 10032   0.138E-01    0.121E-01
DAV:  23    -0.406663567254E+03   -0.70704E-05   -0.79594E-05  6936   0.440E-02
   1 F= -.40666357E+03 E0= -.40666357E+03  d E =-.410052E-79
  in kB      47.83322    47.79738    47.74250    -0.04609     0.01692     0.03354
  external pressure =       47.79 kB  Pullay stress =        0.00 kB

MgAu3 at 5 GPa, as DFT relaxed it:
Cmcm; a 5.729, b 19.692, c 9.318, α 90.0, β 90.0, γ 90.0
Mg 8f 0.500 0.624 0.501
Mg 4c 0.500 0.960 0.750
Mg 4c 0.000 0.707 0.750
Au 8e 0.251 0.000 0.000
Au 8f 0.500 0.874 0.998
Au 8g 0.748 0.666 0.250
Au 8g 0.251 0.916 0.250
Au 8d 0.250 0.750 0.500
Au 4c 0.500 0.709 0.750
Au 4c 0.000 0.956 0.750
Mg has 12 neighbours at 2.82–2.87 Å; Au has 12 neighbours at 2.80–2.90 Å.

VASP's OSZICAR for MgAu3 at 5 GPa, and the stress from its OUTCAR, to which the script adds a correction for the finite basis (the Pulay stress):
       N       E                     dE             d eps       ncg     rms          rms(c)
DAV:   1    -0.123116588246E+04   -0.12312E+04   -0.10432E+01 29792   0.195E+01    0.176E+01
DAV:   2    -0.123103399993E+04    0.13188E+00   -0.67136E-01 38336   0.610E+00    0.120E+01
DAV:   3    -0.123103896242E+04   -0.49625E-02   -0.24017E-01 36696   0.227E+00    0.962E-01
DAV:   4    -0.123102420174E+04    0.14761E-01   -0.54669E-02 37112   0.176E+00    0.339E-01
DAV:   5    -0.123102488434E+04   -0.68260E-03   -0.38829E-03 39048   0.403E-01    0.126E-01
DAV:   6    -0.123102497428E+04   -0.89948E-04   -0.16827E-04 31472   0.966E-02    0.497E-02
DAV:   7    -0.123102501712E+04   -0.42834E-04   -0.20270E-05 15824   0.354E-02    0.122E-02
DAV:   8    -0.123102502237E+04   -0.52483E-05   -0.94648E-06 13424   0.295E-02
   1 F= -.12310250E+04 E0= -.12310025E+04  d E =-.449651E-01
  in kB      39.22542    52.85386    53.38810     0.00000     0.00000     0.00000
  external pressure =       48.49 kB  Pullay stress =        0.00 kB

KMgH3 at 5 GPa, as DFT relaxed it:
Pm-3m; a 3.835, b 3.835, c 3.835, α 90.0, β 90.0, γ 90.0
K 1b 0.500 0.500 0.500
Mg 1a 0.000 0.000 0.000
H 3d 0.000 0.500 0.000
K has 12 H at 2.71 Å; Mg has 6 H at 1.92 Å.

VASP's OSZICAR for KMgH3 at 5 GPa, and the stress from its OUTCAR, to which the script adds a correction for the finite basis (the Pulay stress):
       N       E                     dE             d eps       ncg     rms          rms(c)
DAV:   1    -0.242422946778E+02   -0.24242E+02   -0.61863E-01  1376   0.291E+00    0.634E-01
DAV:   2    -0.242409273591E+02    0.13673E-02   -0.10243E-02  1920   0.438E-01    0.356E-01
DAV:   3    -0.242397611410E+02    0.11662E-02   -0.44138E-03  1952   0.245E-01    0.151E-01
DAV:   4    -0.242397994354E+02   -0.38294E-04   -0.12287E-04  1616   0.507E-02    0.109E-01
DAV:   5    -0.242398138485E+02   -0.14413E-04   -0.70552E-05  1888   0.431E-02    0.274E-02
DAV:   6    -0.242398132482E+02    0.60022E-06   -0.25120E-06  1904   0.836E-03
   1 F= -.24239813E+02 E0= -.24239813E+02  d E =-.874535E-36
  in kB      47.46122    47.46122    47.46122     0.00000     0.00000    -0.00000
  external pressure =       47.46 kB  Pullay stress =        0.00 kB

RbMgH3 at 5 GPa, as DFT relaxed it:
Pm-3m; a 3.934, b 3.934, c 3.934, α 90.0, β 90.0, γ 90.0
Rb 1b 0.500 0.500 0.500
Mg 1a 0.000 0.000 0.000
H 3d 0.000 0.500 0.000
Rb has 12 H at 2.78 Å; Mg has 6 H at 1.97 Å.

VASP's OSZICAR for RbMgH3 at 5 GPa, and the stress from its OUTCAR, to which the script adds a correction for the finite basis (the Pulay stress):
       N       E                     dE             d eps       ncg     rms          rms(c)
DAV:   1    -0.317988242306E+02   -0.31799E+02   -0.58784E-01  1472   0.247E+00    0.296E+00
DAV:   2    -0.318004658016E+02   -0.16416E-02   -0.25416E-02  2048   0.503E-01    0.314E+00
DAV:   3    -0.318077882002E+02   -0.73224E-02   -0.21655E-02  1952   0.323E-01    0.177E+01
DAV:   4    -0.317995115245E+02    0.82767E-02   -0.77676E-02  1936   0.727E-01    0.299E+00
DAV:   5    -0.317994915329E+02    0.19992E-04   -0.53258E-04  1968   0.831E-02    0.209E+00
DAV:   6    -0.317994834001E+02    0.81329E-05   -0.64397E-06  1984   0.903E-03    0.189E+00
DAV:   7    -0.317994647206E+02    0.18679E-04   -0.41845E-05  1952   0.208E-02    0.123E+00
DAV:   8    -0.317994444363E+02    0.20284E-04   -0.77384E-05  1920   0.204E-02    0.346E-01
DAV:   9    -0.317994432839E+02    0.11524E-05   -0.53733E-06  1952   0.623E-03
   1 F= -.31799443E+02 E0= -.31799443E+02  d E =-.145237E-19
  in kB      47.35551    47.35551    47.35551     0.00000    -0.00000     0.00000
  external pressure =       47.36 kB  Pullay stress =        0.00 kB

MgH2 at 5 GPa, as DFT relaxed it:
Pbcn; a 4.352, b 5.205, c 4.758, α 90.0, β 90.0, γ 90.0
Mg 4c 0.500 0.327 0.750
H 8d 0.733 0.398 0.423
Mg has 6 H at 1.85–1.94 Å.

VASP's OSZICAR for MgH2 at 5 GPa, and the stress from its OUTCAR, to which the script adds a correction for the finite basis (the Pulay stress):
       N       E                     dE             d eps       ncg     rms          rms(c)
DAV:   1    -0.465888636402E+02   -0.46589E+02   -0.10006E+00  2240   0.343E+00    0.451E-01
DAV:   2    -0.465909253919E+02   -0.20618E-02   -0.25092E-02  2272   0.568E-01    0.300E-01
DAV:   3    -0.465888550713E+02    0.20703E-02   -0.91257E-03  2336   0.305E-01    0.114E-01
DAV:   4    -0.465886575259E+02    0.19755E-03   -0.37897E-04  2288   0.603E-02    0.512E-02
DAV:   5    -0.465886193135E+02    0.38212E-04   -0.41037E-05  2416   0.204E-02    0.703E-03
DAV:   6    -0.465886198942E+02   -0.58070E-06   -0.52820E-06  1856   0.803E-03
   1 F= -.46588620E+02 E0= -.46588620E+02  d E =-.138846E-22
  in kB      46.34866    46.90714    46.46225     0.00000     0.00000     0.00000
  external pressure =       46.57 kB  Pullay stress =        0.00 kB

H at 5 GPa, as DFT relaxed it:
Cmce; a 3.667, b 3.611, c 3.651, α 90.0, β 90.0, γ 90.0
H 8f 0.500 0.573 0.571
H–H contacts of 0.74 Å.

VASP's OSZICAR for H at 5 GPa, and the stress from its OUTCAR, to which the script adds a correction for the finite basis (the Pulay stress):
       N       E                     dE             d eps       ncg     rms          rms(c)
DAV:   1    -0.134792475341E+02   -0.13479E+02   -0.11397E-01  7848   0.167E+00    0.111E-01
DAV:   2    -0.134796356897E+02   -0.38816E-03   -0.72570E-04 10848   0.145E-01    0.698E-02
DAV:   3    -0.134797473077E+02   -0.11162E-03   -0.11139E-04  8056   0.651E-02    0.389E-03
DAV:   4    -0.134797478307E+02   -0.52308E-06   -0.15461E-07 10896   0.204E-03    0.245E-03
DAV:   5    -0.134797484568E+02   -0.62609E-06   -0.37269E-07  8224   0.327E-03
   1 F= -.13479748E+02 E0= -.13479748E+02  d E =-.413165E-16
  in kB      42.11302    42.50957    42.56631     0.00000     0.00000     0.00000
  external pressure =       42.40 kB  Pullay stress =        0.00 kB
